# An interface by DFT for S2: LiAgH2O2

Its self-consistent runs, the preliminary ones and those for corrections included. Energies and band edges depend on the cutoff and k-points, and different programs and functionals share no zero. A gap that is reported also takes in k-points off these meshes
| Program | Functional | Cutoff (eV) | Cell | Å³/atom | k-points | Energy (eV) | Band edges on its mesh (eV) | Pressure (GPa) | Largest force (eV/Å) |
| --- | --- | --- | --- | --- | --- | --- | --- | --- | --- |
| Our DFT code | r2scan | 500 | Li4Ag4O8H8 | 9.223 | 18 | −35919.14865 | 6.2029 8.2488 | 0.850 | 0.0706 |
| Our DFT code | r2scan | 500 | Li4Ag4O8H8 | 9.466 | 18 | −35919.17159 | 5.8886 7.9209 | 0.003 | 0.0026 |
| Our DFT code | r2scan | 500 | Li4Ag4O8H8 | 9.466 | 55 | −35919.17160 | 5.8895 7.9208 | 0.003 | 0.0026 |
| Our DFT code | r2scan | 500 | Ag1 | 16.979 | 29 | −7603.91229 |  | 2.505 | 0.0000 |
| Our DFT code | r2scan | 500 | Ag1 | 17.289 | 165 | −7603.94061 |  | −0.011 | 0.0000 |
| Our DFT code | r2scan | 500 | Ag1 | 17.296 | 364 | −7603.94271 |  | −0.002 | 0.0000 |
| Our DFT code | r2scan | 500 | Li8H16O16Ag8 | 18.410 | 4 | −71837.03639 | 0.6554 2.9061 | 0.190 | 0.0039 |
| Our DFT code | r2scan | 500 | Li8H16O16Ag8 | 18.410 | 9 | −71837.04193 | 0.6999 2.9061 | 0.182 | 0.0047 |
| Our DFT code | r2scan | 500 | Li4Ag4O8H8 | 9.466 | 30 | −35919.17146 | 5.8886 7.9209 | 0.004 | 0.0025 |
| Our DFT code | r2scan | 500 | Ag5 | 38.104 | 28 | −38018.67854 |  | −0.706 | 0.0018 |
| Our DFT code | r2scan | 500 | Ag5 | 38.104 | 55 | −38018.66851 |  | −0.715 | 0.0206 |
| Our DFT code | r2scan | 500 | Ag1 | 17.296 | 3050 | −7603.94363 |  | −0.052 | 0.0000 |
| Our DFT code | r2scan | 500 | Ag5 | 37.785 | 49 | −38018.65516 |  | −0.361 | 0.0130 |
| Our DFT code | r2scan | 500 | Li8H16O16Ag28 | 18.041 | 9 | −223912.11345 |  | 0.018 | 0.0275 |
| Our DFT code | r2scan | 500 | Li8H16O16Ag28 | 18.041 | 25 | −223912.20995 |  | 0.013 | 0.0302 |
| Our DFT code | r2scan | 500 | Li8H16O16Ag8 | 25.558 | 25 | −71837.04230 | −0.8293 1.3821 | 0.130 | 0.0049 |
| Our DFT code | r2scan | 500 | Ag20 | 61.340 | 25 | −152074.60380 |  | −0.232 | 0.0200 |
| Our DFT code | r2scan | 500 | Li20H40O40Ag40 | 13.649 | 9 | −331669.62856 |  | −0.000 | 0.0255 |
| Our DFT code | r2scan | 500 | Li20H40O40Ag40 | 13.649 | 25 | −331669.72547 |  | −0.004 | 0.0255 |
| Our DFT code | r2scan | 500 | Li4Ag4O8H8 | 9.466 | 17 | −35919.17150 | 5.8573 7.9209 |  |  |
| Our DFT code | r2scan | 500 | Li4Ag4O8H8 | 9.466 | 12 | −35919.17134 | 5.8574 7.9209 | 0.004 | 0.0025 |
| Our DFT code | hse06 | 500 | Li4Ag4O8H8 | 9.466 | 17 | −35864.94843 | 5.1928 8.2517 |  |  |
| Our DFT code | r2scan | 500 | Li4Ag4O8H8 | 9.466 | 17 | −35919.17150 | 5.8573 7.9209 | 0.004 | 0.0025 |
| Our DFT code | r2scan | 500 | Li8H16O16Ag8 | 18.410 | 4 | −71837.03639 | 0.6553 2.9060 |  |  |
| Our DFT code | hse06 | 500 | Li8H16O16Ag8 | 18.410 | 4 | −71728.98192 | −0.0373 3.1747 |  |  |
